# The study of a defect in HSE06 for F1-1: K2TlAgHg2Sb6O18

Its self-consistent runs, the preliminary ones and those for corrections included. Energies and band edges depend on the program, functional, cutoff and k-points. A gap that is reported also takes in k-points off these meshes. Identical rows are listed once. VASP's pressures are less well converged than its energies
| Program | Functional | Cutoff (eV) | Cell | Å³/atom | k-points | Energy (eV) | Band edges on its mesh (eV) | Pressure (GPa) | Largest force (eV/Å) |
| --- | --- | --- | --- | --- | --- | --- | --- | --- | --- |
| Our DFT code | r2scan+rvv10 | 500 | K4Tl2Ag2Hg4Sb12O36 | 14.101 | 7 | −197997.70129 | 8.9642 10.6594 | −0.635 | 0.0658 |
| Our DFT code | r2scan+rvv10 | 500 | K4Tl2Ag2Hg4Sb12O36 | 14.049 | 7 | −197997.71066 | 9.0199 10.7506 | 0.000 | 0.0044 |
| Our DFT code | r2scan+rvv10 | 500 | K4Tl2Ag2Hg4Sb12O36 | 14.049 | 26 | −197997.71024 | 9.0798 10.7506 | 0.001 | 0.0045 |
| Our DFT code | r2scan (the frozen core as stored) | 500 | K4Tl2Ag2Hg4Sb12O36 | 14.049 | 7 | −198055.77138 | 9.0397 10.7772 | 1.350 | 0.0272 |
| Our DFT code | r2scan (the frozen core as stored) | 500 | K4Tl2Ag2Hg4Sb12O36 | 14.049 | 26 | −198055.77099 | 9.0992 10.7772 | 1.350 | 0.0273 |
| Our DFT code | r2scan (the frozen core as stored) | 500 | K4Tl2Ag2Hg4Sb12O36 | 14.049 | 26 | −198055.77099 | 9.0992 10.7772 |  |  |
| Our DFT code | hse06 (the frozen core as stored) | 500 | K4Tl2Ag2Hg4Sb12O36 | 14.049 | 4 | −197772.72573 | 8.5864 10.9484 |  |  |
| Our DFT code | r2scan (the frozen core as stored) | 500 | K4Tl2Ag2Hg4Sb12O36 | 14.049 | 19 | −198055.77095 | 9.0986 10.7772 | 1.350 | 0.0274 |
| VASP | r2scan | 420 | K4Tl2Ag2Hg4Sb12O36 | 14.049 | 19 | −980.66379 |  | −0.263 | 0.1086 |
| VASP | r2scan+rvv10 | 420 | K4Tl2Ag2Hg4Sb12O36 | 14.049 | 19 | −969.27719 |  | −1.360 | 0.1038 |
| Our DFT code | r2scan | 500 | K4Tl2Ag2Hg4Sb12O36 | 14.049 | 7 | −198055.85113 | 9.0410 10.7790 | 1.346 | 0.0274 |
| Our DFT code | r2scan | 500 | K4Tl2Ag2Hg4Sb12O36 | 14.049 | 26 | −198055.85074 | 9.1006 10.7790 | 1.346 | 0.0275 |
| Our DFT code | r2scan | 500 | K4Tl2Ag2Hg4Sb12O36 | 14.049 | 7 | −198055.85113 | 9.0410 10.7790 |  |  |
| Our DFT code | r2scan | 500 | K4Tl2Ag2Hg4Sb12O36 | 14.049 | 19 | −198055.85071 | 9.1000 10.7790 |  |  |

Its other runs
| Program | Run | Functional | Cutoff or basis | Atoms | k-mesh | Charge | Energy (eV) | Levels round the gap (eV) |
| --- | --- | --- | --- | --- | --- | --- | --- | --- |
| VASP | supercell | pbesol | 300 eV | 120 | one point |  | −676.84009 | 4.038 4.044 5.665 5.890 |
| VASP | supercell | pbesol | 300 eV | 119 | one point | +1 | −676.31675 | 3.639 3.950 3.988 5.621 |
| VASP | supercell | pbesol | 300 eV | 119 | one point | +1 | −676.59009 | 3.696 3.955 4.684 5.569 |
| VASP | supercell | pbesol | 300 eV | 119 | one point | +1 | −676.65540 | 3.695 3.946 4.785 5.592 |
| VASP | supercell | pbesol | 300 eV | 119 | one point | +1 | −676.65755 | 3.693 3.947 4.795 5.593 |
| VASP | supercell | pbesol | 300 eV | 119 | one point | +3 | −684.93612 | 3.579 3.658 4.787 4.816 |
| VASP | supercell | pbesol | 300 eV | 119 | one point | +3 | −684.93786 | 3.585 3.658 4.801 4.826 |
| VASP | supercell | pbesol | 300 eV | 119 | one point | -1 | −668.44217 | 3.953 3.968 5.613 5.805 |
| VASP | supercell | pbesol | 300 eV | 119 | one point | -1 | −668.44305 | 3.951 3.969 5.613 5.807 |
| VASP | supercell | pbesol | 300 eV | 119 | one point |  | −672.42810 | 3.930 3.949 5.606 5.703; 3.650 3.948 4.059 5.625 |
| VASP | supercell | pbesol | 300 eV | 119 | one point |  | −672.41235 | 3.896 3.910 5.612 5.757; 3.652 3.950 3.966 5.625 |
| VASP | supercell | pbesol | 300 eV | 119 | one point |  | −672.42546 | 3.938 3.955 5.605 5.698; 3.652 3.951 4.072 5.625 |
| VASP | supercell | pbesol | 300 eV | 119 | one point | +2 | −680.64976 | 3.680 3.948 4.824 5.612; 3.578 3.691 4.081 4.829 |
| VASP | supercell | pbesol | 300 eV | 119 | one point | +2 | −680.64710 | 3.680 3.959 4.828 5.598; 3.572 3.691 4.093 4.832 |
| VASP | supercell | pbesol | 300 eV | 119 | one point | +2 | −680.64967 | 3.685 3.947 4.824 5.612; 3.578 3.696 4.080 4.828 |
| VASP | supercell | r2scan+rvv10 | 420 eV | 120 | one point |  | −1938.68350 | 3.739 3.747 5.845 5.899 |
| VASP | supercell | r2scan+rvv10 | 420 eV | 119 | one point | +1 | −1933.22681 | 3.364 3.661 4.691 5.575 |
| VASP | supercell | r2scan+rvv10 | 420 eV | 119 | one point | +3 | −1941.07698 | 3.211 3.321 4.709 4.731 |
| VASP | supercell | r2scan+rvv10 | 420 eV | 119 | one point | -1 | −1925.48373 | 3.657 3.680 5.775 5.796 |
| VASP | supercell | pbesol | 300 eV | 120 | one point |  | −676.84187 | 4.030 4.035 5.664 5.873 |
| VASP | supercell | hse06 | 420 eV | 119 | one point | +3 | −822.28377 | 2.740 2.871 4.925 4.941 |
| VASP | supercell | hse06 | 420 eV | 120 | one point |  | −814.90416 | 3.287 3.301 6.067 6.202 |
| VASP | supercell | hse06 | 420 eV | 119 | one point | +1 | −814.50351 | 2.913 3.220 4.892 5.881 |
| VASP | supercell | hse06 | 420 eV | 119 | one point | -1 | −806.85294 | 3.207 3.231 6.007 6.094 |
